# A pull to the peak of the stress for SiNi: In2Ni3Si3

Its self-consistent runs, the preliminary ones and those for corrections included. Energies and band edges depend on the program, functional, cutoff and k-points. This build of our DFT code has its own zero of energy, so its totals and levels can't be compared with an earlier build's, and its gaps can differ too
| Program | Functional | Cutoff (eV) | Cell | Å³/atom | k-points | Energy (eV) | Pressure (GPa) | Largest force (eV/Å) |
| --- | --- | --- | --- | --- | --- | --- | --- | --- |
| Our DFT code | r2scan+rvv10 | 500 | Ni4Si4 | 11.815 | 81 | −53.79839 | 0.010 | 0.0033 |
| Our DFT code | r2scan+rvv10 | 500 | Ni4Si4 | 11.815 | 168 | −53.79015 | 0.018 | 0.0036 |
| Our DFT code | r2scan+rvv10 | 500 | Ni4Si4 | 11.866 | 140 | −53.78774 | −0.890 | 0.0002 |
| Our DFT code | r2scan+rvv10 | 500 | Ni4Si4 | 11.987 | 140 | −53.77566 | −2.743 | 0.0008 |
| Our DFT code | r2scan+rvv10 | 500 | Ni4Si4 | 11.983 | 140 | −53.77831 | −2.458 | 0.0004 |
| Our DFT code | r2scan+rvv10 | 500 | Ni4Si4 | 11.835 | 140 | −53.78813 | −0.425 | 0.0008 |
| Our DFT code | r2scan+rvv10 | 500 | Ni4Si4 | 11.836 | 140 | −53.78813 | −0.436 | 0.0006 |
| Our DFT code | r2scan+rvv10 | 500 | Ni4Si4 | 11.892 | 140 | −53.73510 | −1.758 | 0.0014 |
| Our DFT code | r2scan+rvv10 | 500 | Ni4Si4 | 11.885 | 140 | −53.73538 | −1.717 | 0.0002 |
| Our DFT code | r2scan+rvv10 | 500 | Ni4Si4 | 11.882 | 140 | −53.73540 | −1.674 | 0.0013 |
| Our DFT code | r2scan+rvv10 | 500 | Ni4Si4 | 11.922 | 140 | −53.56415 | −3.289 | 0.0072 |
| Our DFT code | r2scan+rvv10 | 500 | Ni4Si4 | 11.924 | 140 | −53.56732 | −3.448 | 0.0096 |
| Our DFT code | r2scan+rvv10 | 500 | Ni4Si4 | 11.942 | 140 | −53.30341 | −5.082 | 0.0012 |
| Our DFT code | r2scan+rvv10 | 500 | Ni4Si4 | 11.898 | 140 | −53.31159 | −4.844 | 0.0015 |
| Our DFT code | r2scan+rvv10 | 500 | Ni4Si4 | 11.867 | 140 | −53.31221 | −4.537 | 0.0040 |
| Our DFT code | r2scan+rvv10 | 500 | Ni4Si4 | 11.778 | 140 | −53.01949 | −5.743 | 0.0064 |
| Our DFT code | r2scan+rvv10 | 500 | Ni4Si4 | 11.665 | 140 | −53.02736 | −4.665 | 0.0022 |
| Our DFT code | r2scan+rvv10 | 500 | Ni4Si4 | 11.673 | 140 | −53.02742 | −4.748 | 0.0049 |
| Our DFT code | r2scan+rvv10 | 500 | Ni4Si4 | 11.436 | 140 | −52.71569 | −2.487 | 0.0040 |
| Our DFT code | r2scan+rvv10 | 500 | Ni4Si4 | 11.601 | 140 | −52.73601 | −5.099 | 0.0036 |
| Our DFT code | r2scan+rvv10 | 500 | Ni4Si4 | 11.591 | 140 | −52.73607 | −4.947 | 0.0047 |
| Our DFT code | r2scan+rvv10 | 500 | Ni4Si4 | 11.482 | 140 | −52.49997 | −2.619 | 0.0006 |
| Our DFT code | r2scan+rvv10 | 500 | Ni4Si4 | 11.557 | 140 | −52.50164 | −4.144 | 0.0019 |
| Our DFT code | r2scan+rvv10 | 500 | Ni4Si4 | 11.527 | 140 | −52.50247 | −3.583 | 0.0080 |
| Our DFT code | r2scan+rvv10 | 500 | Ni4Si4 | 11.635 | 140 | −52.88197 | −5.060 | 0.0059 |
| Our DFT code | r2scan+rvv10 | 500 | Ni4Si4 | 11.540 | 140 | −52.60579 | −4.168 | 0.0080 |
| Our DFT code | r2scan+rvv10 | 500 | Ni4Si4 | 11.531 | 140 | −52.60583 | −4.034 | 0.0122 |
| Our DFT code | r2scan+rvv10 | 500 | Ni4Si4 | 11.655 | 140 | −52.95523 | −4.947 | 0.0012 |
| Our DFT code | r2scan+rvv10 (spin) | 500 | Ni4Si4 | 11.635 | 140 | −52.88197 | −5.060 | 0.0059 |
